# More states and competing phases in DFT: Zn3BP3O12

DFT here is VASP in r²SCAN+rVV10.

Zn3BPO7, as DFT relaxed it:
Cm; a 9.704, b 12.677, c 4.872, α 90.0, β 119.9, γ 90.0
Zn 4b 0.399 0.750 0.769
Zn 4b 0.571 0.362 0.466
Zn 4b 0.588 0.891 0.458
B 4b 0.729 0.214 0.099
P 2a 0.939 0.000 0.862
P 2a 0.395 0.000 0.768
O 4b 0.381 0.719 0.148
O 4b 0.300 0.101 0.739
O 4b 0.601 0.207 0.796
O 4b 0.489 0.600 0.758
O 4b 0.702 0.778 0.351
O 2a 0.023 0.000 0.228
O 2a 0.759 0.000 0.727
O 2a 0.545 0.000 0.099
O 2a 0.440 0.000 0.505
Zn has 4 or 5 O at 1.98–2.11 Å; B has 3 O at 1.37–1.38 Å; P has 4 O at 1.53–1.54 Å.

The relaxation of Zn3BPO7 on the coarser k-mesh, printed by the script:
step   energy/eV  volume/Å³  force/(eV/Å)  pressure/GPa  cycles
   1  -215.52327    263.003        0.1329        -1.138      11
   2  -215.54324    259.168        0.0865        -0.078      14
   3  -215.54539    259.483        0.0673         0.216      13
   4  -215.54596    259.796         0.008        -0.066      12

VASP's OSZICAR for Zn3BPO7, on the final 6×4×4 k-mesh:
       N       E                     dE             d eps       ncg     rms          rms(c)
DAV:   1    -0.215587185770E+03   -0.21559E+03   -0.51529E+00 13504   0.247E+01    0.226E+00
DAV:   2    -0.215543973257E+03    0.43213E-01   -0.41983E-01 11992   0.228E+01    0.133E+00
DAV:   3    -0.215548808739E+03   -0.48355E-02   -0.76314E-02 14696   0.548E+00    0.790E-01
DAV:   4    -0.215547552003E+03    0.12567E-02   -0.10559E-02 15048   0.389E+00    0.974E-02
DAV:   5    -0.215547808190E+03   -0.25619E-03   -0.44713E-03 12768   0.162E+00    0.666E-02
DAV:   6    -0.215547910751E+03   -0.10256E-03   -0.91439E-04 13680   0.520E-01    0.409E-02
DAV:   7    -0.215547897412E+03    0.13339E-04   -0.10982E-04 11720   0.299E-01    0.234E-02
DAV:   8    -0.215547918489E+03   -0.21077E-04   -0.42834E-05  9488   0.123E-01    0.628E-03
DAV:   9    -0.215547918691E+03   -0.20276E-06   -0.10299E-05  5888   0.118E-01
   1 F= -.21554792E+03 E0= -.21554792E+03  d E =-.106301E-30

Zn4P2O9, as DFT relaxed it:
P21; a 9.624, b 8.016, c 9.664, α 90.0, β 118.1, γ 90.0
Zn 2a 0.301 0.324 0.915
Zn 2a 0.935 0.537 0.276
Zn 2a 0.789 0.857 0.399
Zn 2a 0.580 0.165 0.239
Zn 2a 0.245 0.673 0.260
Zn 2a 0.089 0.618 0.796
Zn 2a 0.257 0.056 0.256
Zn 2a 0.568 0.557 0.241
P 2a 0.362 0.868 0.004
P 2a 0.550 0.858 0.553
P 2a 0.963 0.876 0.963
P 2a 0.135 0.867 0.480
O 2a 0.626 0.539 0.920
O 2a 0.073 0.212 0.129
O 2a 0.597 0.223 0.882
O 2a 0.158 0.420 0.979
O 2a 0.013 0.874 0.543
O 2a 0.885 0.204 0.610
O 2a 0.802 0.341 0.136
O 2a 0.262 0.523 0.764
O 2a 0.694 0.845 0.529
O 2a 0.245 0.170 0.746
O 2a 0.520 0.365 0.069
O 2a 0.396 0.863 0.397
O 2a 0.887 0.521 0.624
O 2a 0.703 0.367 0.377
O 2a 0.950 0.021 0.852
O 2a 0.431 0.517 0.347
O 2a 0.447 0.204 0.347
O 2a 0.126 0.865 0.108
Zn has 4 or 5 O at 1.87–2.23 Å; P has 4 O at 1.51–1.60 Å.

The relaxation of Zn4P2O9 on the coarser k-mesh, printed by the script:
step   energy/eV  volume/Å³  force/(eV/Å)  pressure/GPa  cycles
   1  -540.04395    668.578        0.3572        -1.975      13
   2    -540.182    657.549        0.1258        -0.076      15
   3  -540.18505    657.563        0.0773         0.133      14
   4  -540.18733    657.936         0.013        -0.004      13

VASP's OSZICAR for Zn4P2O9, on the final 3×3×3 k-mesh:
       N       E                     dE             d eps       ncg     rms          rms(c)
DAV:   1    -0.540886824340E+03   -0.54089E+03   -0.12632E+01 10560   0.266E+01    0.582E+00
DAV:   2    -0.540208750003E+03    0.67807E+00   -0.27563E+00 10785   0.173E+01    0.277E+00
DAV:   3    -0.540200614342E+03    0.81357E-02   -0.10622E+00 10785   0.811E+00    0.187E+00
DAV:   4    -0.540194397873E+03    0.62165E-02   -0.13270E-01  9855   0.508E+00    0.120E+00
DAV:   5    -0.540190511921E+03    0.38860E-02   -0.21524E-02 10050   0.324E+00    0.350E-01
DAV:   6    -0.540190213105E+03    0.29882E-03   -0.14508E-02  8940   0.218E+00    0.760E-02
DAV:   7    -0.540190401580E+03   -0.18848E-03   -0.30592E-03  9465   0.818E-01    0.713E-02
DAV:   8    -0.540190394291E+03    0.72893E-05   -0.50634E-04  9060   0.284E-01    0.313E-02
DAV:   9    -0.540190419854E+03   -0.25563E-04   -0.22526E-04  6750   0.175E-01    0.151E-02
DAV:  10    -0.540190407283E+03    0.12571E-04   -0.49560E-05  5325   0.185E-01
   1 F= -.54019041E+03 E0= -.54019041E+03  d E =-.297148E-16

ZnP2O6, as DFT relaxed it:
C2/c; a 9.698, b 8.807, c 4.962, α 90.0, β 108.4, γ 90.0
Zn 4e 0.000 0.116 0.750
P 8f 0.213 0.410 0.738
O 8f 0.150 0.255 0.687
O 8f 0.375 0.426 0.839
O 8f 0.853 0.507 0.044
Zn has 6 O at 2.00–2.19 Å; P has 4 O at 1.48–1.60 Å.

The relaxation of ZnP2O6 on the coarser k-mesh, printed by the script:
step   energy/eV  volume/Å³  force/(eV/Å)  pressure/GPa  cycles
   1  -162.24894    204.837        0.1087        -1.419       9
   2  -162.26575    200.766        0.1253         0.086      11
   3  -162.26858    200.985        0.0184         0.148      12
   4  -162.26973     201.34        0.0255        -0.052      12
   5  -162.27003    201.106        0.0034         0.011       9

VASP's OSZICAR for ZnP2O6, on the final 5×4×4 k-mesh:
       N       E                     dE             d eps       ncg     rms          rms(c)
DAV:   1    -0.162307649363E+03   -0.16231E+03   -0.40573E+00  7640   0.247E+01    0.240E+00
DAV:   2    -0.162268083248E+03    0.39566E-01   -0.39308E-01  7376   0.244E+01    0.173E+00
DAV:   3    -0.162270567372E+03   -0.24841E-02   -0.71840E-02  8352   0.248E+00    0.994E-01
DAV:   4    -0.162270191468E+03    0.37590E-03   -0.43918E-03  8528   0.262E+00    0.971E-02
DAV:   5    -0.162270237975E+03   -0.46507E-04   -0.15228E-03  7832   0.106E+00    0.438E-02
DAV:   6    -0.162270279536E+03   -0.41561E-04   -0.12259E-04  8728   0.147E-01    0.217E-02
DAV:   7    -0.162270275708E+03    0.38274E-05   -0.11869E-05  4296   0.393E-02
   1 F= -.16227028E+03 E0= -.16227028E+03  d E =-.354549E-16

Zn2B2O5, as DFT relaxed it:
P-1; a 3.143, b 6.078, c 9.265, α 103.7, β 90.2, γ 93.1
Zn 2i 0.252 0.216 0.863
Zn 2i 0.733 0.364 0.599
B 2i 0.826 0.319 0.144
B 2i 0.811 0.879 0.670
O 2i 0.333 0.913 0.321
O 2i 0.236 0.305 0.447
O 2i 0.978 0.139 0.198
O 2i 0.249 0.724 0.004
O 2i 0.777 0.524 0.240
Zn has 5 or 6 O at 1.96–2.21 Å; B has 3 O at 1.35–1.42 Å.

The relaxation of Zn2B2O5 on the coarser k-mesh, printed by the script:
step   energy/eV  volume/Å³  force/(eV/Å)  pressure/GPa  cycles
   1  -160.25673    173.706        0.1169        -1.152      10
   2  -160.27626     171.62        0.0702        -0.135      13
   3  -160.27673    171.628        0.0242         0.089      11
   4  -160.27692    171.667        0.0131         0.034      12

VASP's OSZICAR for Zn2B2O5, on the final 7×4×3 k-mesh:
       N       E                     dE             d eps       ncg     rms          rms(c)
DAV:   1    -0.160414880706E+03   -0.16041E+03   -0.43270E+00 11904   0.269E+01    0.239E+00
DAV:   2    -0.160273086643E+03    0.14179E+00   -0.72622E-01 11120   0.295E+01    0.770E-01
DAV:   3    -0.160277695838E+03   -0.46092E-02   -0.77038E-02 13480   0.429E+00    0.434E-01
DAV:   4    -0.160278011556E+03   -0.31572E-03   -0.60944E-03 12072   0.856E-01    0.209E-01
DAV:   5    -0.160277764708E+03    0.24685E-03   -0.12497E-03 13440   0.511E-01    0.405E-02
DAV:   6    -0.160277752148E+03    0.12560E-04   -0.26255E-04 13304   0.193E-01    0.155E-02
DAV:   7    -0.160277762005E+03   -0.98575E-05   -0.30800E-05  9560   0.706E-02    0.726E-03
DAV:   8    -0.160277758512E+03    0.34932E-05   -0.46229E-06  5440   0.484E-02
   1 F= -.16027776E+03 E0= -.16027776E+03  d E =-.931434E-22

Zn3B2O6, as DFT relaxed it:
P-1; a 6.205, b 8.167, c 10.015, α 89.4, β 89.2, γ 74.2
Zn 2i 0.609 0.064 0.844
Zn 2i 0.985 0.723 0.340
Zn 2i 0.063 0.284 0.178
Zn 2i 0.488 0.714 0.419
Zn 2i 0.748 0.398 0.925
Zn 2i 0.277 0.894 0.677
B 2i 0.833 0.931 0.586
B 2i 0.843 0.903 0.083
B 2i 0.314 0.412 0.826
B 2i 0.656 0.577 0.674
O 2i 0.287 0.408 0.196
O 2i 0.672 0.014 0.154
O 2i 0.472 0.282 0.391
O 2i 0.728 0.424 0.609
O 2i 0.807 0.448 0.105
O 2i 0.319 0.938 0.349
O 2i 0.742 0.614 0.303
O 2i 0.000 0.182 0.343
O 2i 0.497 0.305 0.887
O 2i 0.166 0.096 0.054
O 2i 0.014 0.790 0.149
O 2i 0.177 0.087 0.550
Zn has 4 O at 1.91–2.02 Å; B has 3 O at 1.37–1.38 Å.

The relaxation of Zn3B2O6 on the coarser k-mesh, printed by the script:
step   energy/eV  volume/Å³  force/(eV/Å)  pressure/GPa  cycles
   1   -390.8665    505.186        0.2311         -1.05      10
   2  -390.94367    498.586        0.2387        -0.237      13
   3   -391.0166    493.457         0.141        -0.191      14
   4  -391.04217    488.549        0.0481         0.066      12
   5  -391.04359    488.191        0.0197        -0.084      13

VASP's OSZICAR for Zn3B2O6, on the final 4×3×3 k-mesh:
       N       E                     dE             d eps       ncg     rms          rms(c)
DAV:   1    -0.391279159109E+03   -0.39128E+03   -0.11602E+01 13680   0.503E+01    0.349E+00
DAV:   2    -0.391024700169E+03    0.25446E+00   -0.18389E+00 11552   0.452E+01    0.121E+00
DAV:   3    -0.391048732891E+03   -0.24033E-01   -0.29960E-01 13944   0.104E+01    0.554E-01
DAV:   4    -0.391048571472E+03    0.16142E-03   -0.42749E-02 12992   0.513E+00    0.309E-01
DAV:   5    -0.391048747412E+03   -0.17594E-03   -0.13487E-02 14232   0.152E+00    0.932E-02
DAV:   6    -0.391048962291E+03   -0.21488E-03   -0.41964E-03 10152   0.136E+00    0.454E-02
DAV:   7    -0.391049032161E+03   -0.69869E-04   -0.10980E-03  9296   0.939E-01    0.395E-02
DAV:   8    -0.391048999365E+03    0.32796E-04   -0.29907E-04 11928   0.431E-01    0.214E-02
DAV:   9    -0.391048964666E+03    0.34698E-04   -0.17284E-04  7832   0.478E-01    0.115E-02
DAV:  10    -0.391048949339E+03    0.15327E-04   -0.57126E-05  6944   0.207E-01    0.280E-03
DAV:  11    -0.391048952784E+03   -0.34449E-05   -0.10994E-05  5136   0.484E-02
   1 F= -.39104895E+03 E0= -.39104895E+03  d E =-.231520E-25

Zn4B6O13, as DFT relaxed it:
I-43m; a 7.451, b 7.451, c 7.451, α 90.0, β 90.0, γ 90.0
Zn 8c 0.348 0.348 0.348
B 12d 0.250 0.000 0.500
O 24g 0.140 0.585 0.140
O 2a 0.000 0.000 0.000
Zn has 4 O at 1.96–1.97 Å; B has 4 O at 1.47 Å.

The relaxation of Zn4B6O13 on the coarser k-mesh, printed by the script:
step   energy/eV  volume/Å³  force/(eV/Å)  pressure/GPa  cycles
   1   -206.4639    207.486        0.1494        -0.565      10
   2  -206.46935    206.861        0.0057         0.063      12

VASP's OSZICAR for Zn4B6O13, on the final 5×5×5 k-mesh:
       N       E                     dE             d eps       ncg     rms          rms(c)
DAV:   1    -0.206535567758E+03   -0.20654E+03   -0.45704E+00  3032   0.200E+01    0.203E+00
DAV:   2    -0.206467466591E+03    0.68101E-01   -0.54660E-01  3248   0.193E+01    0.845E-01
DAV:   3    -0.206468817741E+03   -0.13512E-02   -0.58917E-02  3704   0.431E+00    0.435E-01
DAV:   4    -0.206470060045E+03   -0.12423E-02   -0.82621E-03  3480   0.848E-01    0.197E-01
DAV:   5    -0.206470188268E+03   -0.12822E-03   -0.17784E-03  3736   0.633E-01    0.517E-02
DAV:   6    -0.206470116770E+03    0.71498E-04   -0.22319E-04  3592   0.201E-01    0.163E-02
DAV:   7    -0.206470121645E+03   -0.48752E-05   -0.48571E-05  2872   0.534E-02
   1 F= -.20647012E+03 E0= -.20647012E+03  d E =-.235770E-22

Zn4BP3O13, as DFT relaxed it:
P1; a 5.140, b 6.882, c 7.334, α 68.3, β 80.0, γ 81.1
Zn 0.554 0.148 0.986
Zn 0.303 0.750 0.407
Zn 0.896 0.442 0.343
Zn 0.004 0.547 0.848
B 0.420 0.858 0.709
P 0.093 0.191 0.741
P 0.448 0.580 0.071
P 0.775 0.960 0.378
O 0.214 0.249 0.892
O 0.865 0.058 0.842
O 0.448 0.809 0.923
O 0.889 0.159 0.345
O 0.532 0.572 0.266
O 0.690 0.838 0.604
O 0.972 0.806 0.303
O 0.170 0.510 0.107
O 0.655 0.442 0.979
O 0.314 0.081 0.632
O 0.265 0.721 0.679
O 0.003 0.408 0.593
O 0.522 0.998 0.273
Zn has 4 O at 1.89–2.15 Å; B has 4 O at 1.42–1.51 Å; P has 4 O at 1.49–1.57 Å.

The relaxation of Zn4BP3O13 on the coarser k-mesh, printed by the script:
step   energy/eV  volume/Å³  force/(eV/Å)  pressure/GPa  cycles
   1  -189.04589    239.296        0.3145         0.699      11
   2  -189.05242    234.592        0.2914         1.497      13
   3  -189.06833    236.247        0.0359        -0.035      12

VASP's OSZICAR for Zn4BP3O13, on the final 5×4×4 k-mesh:
       N       E                     dE             d eps       ncg     rms          rms(c)
DAV:   1    -0.189154257036E+03   -0.18915E+03   -0.50360E+00 14496   0.306E+01    0.253E+00
DAV:   2    -0.189060226710E+03    0.94030E-01   -0.76001E-01 12504   0.330E+01    0.149E+00
DAV:   3    -0.189069466365E+03   -0.92397E-02   -0.11975E-01 16136   0.485E+00    0.109E+00
DAV:   4    -0.189069473534E+03   -0.71684E-05   -0.10955E-02 16440   0.245E+00    0.178E-01
DAV:   5    -0.189069574556E+03   -0.10102E-03   -0.30558E-03 13840   0.135E+00    0.984E-02
DAV:   6    -0.189069546708E+03    0.27848E-04   -0.39389E-04 14120   0.500E-01    0.298E-02
DAV:   7    -0.189069553905E+03   -0.71966E-05   -0.10956E-04 12648   0.174E-01    0.253E-02
DAV:   8    -0.189069546203E+03    0.77019E-05   -0.19213E-05  8024   0.192E-01    0.646E-03
DAV:   9    -0.189069550289E+03   -0.40858E-05   -0.33589E-06  6392   0.823E-02
   1 F= -.18906955E+03 E0= -.18906955E+03  d E =-.746142E-29
